# Powder patterns and thermal motion: NaCr3Cl8O, polymorph S83

DFT here is VASP in r²SCAN+rVV10.

The nominal charges in NaCr3Cl8O are Na +1, Cr +3, Cl -1 and O -2.

Conventional cell of polymorph S83 at 300 K, from DFT's static cell and the learned potential's expansion by zero-point and thermal motion together
| Space group | a (Å) | b | c | α (°) | β | γ |
| --- | --- | --- | --- | --- | --- | --- |
| P-1 | 5.909 | 6.016 | 15.824 | 92.2 | 98.8 | 99.9 |

Its highest X-ray peaks from 2θ = 3.1° to 70°, simulated for a wavelength of 1.5406 Å and lines 0.12° wide, each given by the reflection that adds the most at its top, and how far the learned potential's own cell would shift that
| h k l | d (Å) | 2θ (°) | Peak's height (highest = 100) | Shift in 2θ (°) |
| --- | --- | --- | --- | --- |
| 0 1 0 | 5.913 | 14.97 | 100 | −0.09 |
| 0 0 3 | 5.200 | 17.04 | 24 | 0.05 |
| −2 1 1 | 2.807 | 31.86 | 21 | 0.19 |
| 1 1 −5 | 2.610 | 34.34 | 63 | −0.20 |
| 1 1 4 | 2.535 | 35.38 | 67 | −0.06 |
| −2 2 1 | 2.276 | 39.56 | 39 | 0.29 |

Mean square displacements in S83 at 300 K, in the learned potential (Å²)
| O | Na | Cl | Cr |
| --- | --- | --- | --- |
| 0.0121 | 0.0278 | 0.0153 | 0.0106 |

Limits and warnings
Texture, absorption, anomalous scattering and diffuse scattering are left out.
The neutron pattern is the nuclei's alone, with no magnetic lines.
With the force constants interpolated between the supercell's own wave vectors, S83 has imaginary modes down to 0.08i THz, which are left out of any sum that meets them. At q = (0, 1/8, 0) in the conventional cell's reciprocal axes, interpolation gives 0.08i THz, and a supercell that holds that wave vector gives 0.21 THz. So that mode is an artefact of the interpolation.
For Na in S83 43% of the rms force isn't harmonic at 300 K, so that element's motion is rough from there.
No separate long-range electric term is added to the phonons, so the splitting of longitudinal from transverse optical modes is missing at Γ and rough near it.
